# HSE06 under pressure for F2-1: Cs15Na3Nb2V2AsPO24

Its self-consistent runs, the preliminary ones and those for corrections included. Energies and band edges depend on the cutoff and k-points, and different programs and functionals share no zero. A gap that is reported also takes in k-points off these meshes
| Program | Functional | Cutoff (eV) | Cell | Å³/atom | k-points | Energy (eV) | Band edges on its mesh (eV) | Pressure (GPa) | Largest force (eV/Å) |
| --- | --- | --- | --- | --- | --- | --- | --- | --- | --- |
| Our DFT code | r2scan+rvv10 | 500 | Cs15Na3Nb2V2As1P1O24 | 21.016 | 26 | −123986.02281 | 5.1688 9.3161 | −0.009 | 0.0012 |
| Our DFT code | r2scan+rvv10 | 500 | Cs15Na3Nb2V2As1P1O24 | 21.227 | 26 | −123986.00556 | 5.0885 9.2214 | −0.361 | 0.0007 |
| Our DFT code | r2scan+rvv10 | 500 | Cs15Na3Nb2V2As1P1O24 | 21.227 | 26 | −123986.00810 | 5.0751 9.2172 | −0.348 | 0.0008 |
| Our DFT code | r2scan+rvv10 | 500 | Cs15Na3Nb2V2As1P1O24 | 21.227 | 26 | −123986.00706 | 5.0909 9.2177 | −0.364 | 0.0012 |
| Our DFT code | r2scan+rvv10 | 500 | Cs15Na3Nb2V2As1P1O24 | 21.016 | 26 | −123986.00964 | 5.1708 9.3152 | 0.012 | 0.0006 |
| Our DFT code | r2scan+rvv10 | 500 | Cs15Na3Nb2V2As1P1O24 | 21.016 | 26 | −123986.01131 | 5.1663 9.3179 | 0.000 | 0.0011 |
| Our DFT code | r2scan+rvv10 | 500 | Cs15Na3Nb2V2As1P1O24 | 21.016 | 26 | −123986.01164 | 5.1706 9.3192 | −0.010 | 0.0020 |
| Our DFT code | r2scan+rvv10 | 500 | Cs15Na3Nb2V2As1P1O24 | 20.600 | 26 | −123985.97778 | 5.3422 9.5146 | 0.750 | 0.0006 |
| Our DFT code | r2scan+rvv10 | 500 | Cs15Na3Nb2V2As1P1O24 | 21.441 | 26 | −123985.97733 | 5.0009 9.1219 | −0.689 | 0.0019 |
| Our DFT code | r2scan+rvv10 | 500 | Cs15Na3Nb2V2As1P1O24 | 20.600 | 26 | −123985.97777 | 5.3425 9.5147 | 0.750 | 0.0006 |
| Our DFT code | r2scan+rvv10 | 500 | Cs15Na3Nb2V2As1P1O24 | 21.441 | 26 | −123985.97737 | 5.0007 9.1218 | −0.689 | 0.0019 |
| Our DFT code | hse06 | 500 | Cs15Na3Nb2V2As1P1O24 | 21.016 | 3 | −123793.17994 | 4.4131 9.7517 |  |  |
| Our DFT code | r2scan+rvv10 | 500 | Cs15Na3Nb2V2As1P1O24 | 20.600 | 7 | −123985.97767 | 5.3425 9.5191 |  |  |
| Our DFT code | r2scan+rvv10 | 500 | Cs15Na3Nb2V2As1P1O24 | 21.016 | 7 | −123986.02276 | 5.1688 9.3200 |  |  |
| Our DFT code | r2scan+rvv10 | 500 | Cs15Na3Nb2V2As1P1O24 | 21.441 | 7 | −123985.97726 | 5.0007 9.1238 |  |  |
| Our DFT code | hse06 | 500 | Cs15Na3Nb2V2As1P1O24 | 20.600 | 3 | −123792.95373 | 4.5795 10.0090 |  |  |
| Our DFT code | hse06 | 500 | Cs15Na3Nb2V2As1P1O24 | 21.016 | 3 | −123793.18434 | 4.4080 9.7536 |  |  |
| Our DFT code | hse06 | 500 | Cs15Na3Nb2V2As1P1O24 | 21.441 | 3 | −123793.32648 | 4.2422 9.4952 |  |  |
